# A search for the voltage window for S1: CeCr2AgO8

Its self-consistent runs, the preliminary ones and those for corrections included. Energies and band edges depend on the cutoff and k-points, and different programs and functionals share no zero
| Program | Functional | Cutoff (eV) | Cell | Å³/atom | k-points | Energy (eV) | Pressure (GPa) | Largest force (eV/Å) |
| --- | --- | --- | --- | --- | --- | --- | --- | --- |
| VASP | r2scan+rvv10 (spin) | 500 | Ce1O2 | 13.376 | 10 | −53.44395 |  | 0.0000 |
| VASP | r2scan+rvv10 | 600 | Ce1O2 | 13.320 | 8 | −53.45050 | −0.013 | 0.0000 |
| VASP | r2scan+rvv10 | 600 | Ce1O2 | 13.320 | 29 | −53.45073 | −0.040 | 0.0000 |
| VASP | r2scan+rvv10 (spin) | 500 | Cr2O4 | 9.446 | 15 | −69.44684 |  | 0.5802 |
| VASP | r2scan+rvv10 (spin) | 600 | Cr2O4 | 9.347 | 24 | −69.55404 | 0.159 | 0.0104 |
| VASP | r2scan+rvv10 | 500 | Cr2O4 | 9.347 | 36 | −67.06453 |  | 0.4733 |
| VASP | r2scan+rvv10 (spin) | 500 | Cr2O4 | 9.347 | 36 | −69.50842 |  | 0.0402 |
| VASP | r2scan+rvv10 (spin) | 500 | Cr2O4 | 9.347 | 36 | −69.07031 |  | 0.0189 |
| VASP | r2scan+rvv10 (spin) | 500 | Cr4O8 | 9.347 | 27 | −138.33828 |  | 0.5509 |
| VASP | r2scan+rvv10 (spin) | 500 | Cr2O4 | 9.347 | 36 | −69.50250 |  | 0.0164 |
| VASP | r2scan+rvv10 (spin) | 500 | Cr4O8 | 9.347 | 28 | −138.38355 |  | 0.1858 |
| VASP | r2scan+rvv10 (spin) | 500 | Cr4O8 | 9.347 | 20 | −138.32255 |  | 0.5496 |
| VASP | r2scan+rvv10 (spin) | 500 | Cr2O4 | 10.667 | 33 | −68.79815 |  | 0.2760 |
| VASP | r2scan+rvv10 (spin) | 500 | Cr2O4 | 10.667 | 33 | −68.33418 |  | 0.6252 |
| VASP | r2scan+rvv10 (spin) | 500 | Cr4O8 | 10.667 | 18 | −136.88034 |  | 0.5671 |
| VASP | r2scan+rvv10 (spin) | 600 | Cr4O8 | 9.329 | 15 | −138.52762 | 0.012 | 0.0085 |
| VASP | r2scan+rvv10 (spin) | 600 | Cr2O4 | 9.347 | 90 | −69.55144 | 0.165 | 0.0389 |
| VASP | r2scan+rvv10 (spin) | 600 | Cr4O8 | 9.329 | 50 | −138.52613 | 0.019 | 0.0126 |
| VASP | r2scan+rvv10 (spin) | 500 | Cr4Ag4O14 | 14.417 | 14 | −252.02058 |  | 0.5790 |
| VASP | r2scan+rvv10 | 600 | Cr4Ag4O14 | 12.782 | 10 | −252.68098 | −0.018 | 0.0213 |
| VASP | r2scan+rvv10 | 600 | Cr4Ag4O14 | 12.779 | 10 | −252.68091 | −0.023 | 0.0058 |
| VASP | r2scan+rvv10 | 600 | Cr4Ag4O14 | 12.779 | 38 | −252.68168 | −0.033 | 0.0062 |
| VASP | r2scan+rvv10 (spin) | 500 | Cr4Ag4O14 | 14.417 | 26 | −252.01988 |  | 0.5800 |
| VASP | r2scan+rvv10 (spin) | 500 | Cr4Ag4O14 | 14.417 | 26 | −252.01989 |  | 0.5796 |
| VASP | r2scan+rvv10 | 500 | Cr4Ag4O14 | 12.779 | 10 | −252.52367 |  | 0.0121 |
| VASP | r2scan+rvv10 (spin) | 500 | Cr4Ag4O14 | 14.417 | 26 | −252.01989 |  | 0.5792 |
| VASP | r2scan+rvv10 (spin) | 500 | Cr2O4 | 9.441 | 15 | −69.49959 |  | 0.0066 |
| VASP | r2scan+rvv10 (spin) | 600 | Cr2O4 | 9.351 | 24 | −69.55397 | 0.070 | 0.0089 |
| VASP | r2scan+rvv10 | 500 | Cr2O4 | 9.351 | 36 | −67.06224 |  | 0.4784 |
| VASP | r2scan+rvv10 (spin) | 500 | Cr2O4 | 9.351 | 36 | −69.50834 |  | 0.0333 |
| VASP | r2scan+rvv10 (spin) | 500 | Cr2O4 | 9.351 | 36 | −69.07006 |  | 0.0233 |
| VASP | r2scan+rvv10 (spin) | 500 | Cr4O8 | 9.351 | 18 | −138.33702 |  | 0.5544 |
| VASP | r2scan+rvv10 (spin) | 500 | Cr2O4 | 9.351 | 36 | −69.50260 |  | 0.0087 |
| VASP | r2scan+rvv10 (spin) | 500 | Cr4O8 | 9.351 | 28 | −138.38333 |  | 0.1787 |
| VASP | r2scan+rvv10 (spin) | 500 | Cr4O8 | 9.351 | 20 | −138.32241 |  | 0.5362 |
| VASP | r2scan+rvv10 (spin) | 500 | Cr2O4 | 10.671 | 33 | −68.79477 |  | 0.2730 |
| VASP | r2scan+rvv10 (spin) | 500 | Cr2O4 | 10.671 | 33 | −68.33126 |  | 0.6328 |
| VASP | r2scan+rvv10 (spin) | 500 | Cr4O8 | 10.671 | 18 | −136.87305 |  | 0.5643 |
| VASP | r2scan+rvv10 (spin) | 600 | Cr2O4 | 9.351 | 90 | −69.55148 | 0.059 | 0.0321 |
| VASP | r2scan+rvv10 (spin) | 500 | Cr4Ag4O14 | 13.653 | 14 | −252.29345 |  | 0.5054 |
| VASP | r2scan+rvv10 | 600 | Cr4Ag4O14 | 12.775 | 10 | −252.68067 | 0.044 | 0.0233 |
| VASP | r2scan+rvv10 | 600 | Cr4Ag4O14 | 12.775 | 38 | −252.68161 | −0.000 | 0.0224 |
| VASP | r2scan+rvv10 (spin) | 500 | Cr4Ag8O16 | 13.839 | 8 | −341.28847 |  | 0.2945 |
| VASP | r2scan+rvv10 | 600 | Cr4Ag8O16 | 13.366 | 6 | −341.69226 | 0.086 | 0.0213 |
| VASP | r2scan+rvv10 | 600 | Cr4Ag8O16 | 13.366 | 20 | −341.69073 | 0.118 | 0.0173 |
| VASP | r2scan+rvv10 (spin) | 500 | Li12Cr6O24 | 12.686 | 6 | −376.55253 |  | 0.2661 |
| VASP | r2scan+rvv10 | 600 | Li12Cr6O24 | 12.293 | 4 | −376.80298 | 0.001 | 0.0077 |
| VASP | r2scan+rvv10 | 600 | Li12Cr6O24 | 12.293 | 12 | −376.80164 | −0.053 | 0.0203 |
| VASP | r2scan+rvv10 (spin) | 500 | Cr2O4 | 9.461 | 24 | −69.47463 |  | 0.1283 |
| VASP | r2scan+rvv10 (spin) | 600 | Cr2O4 | 9.354 | 35 | −69.55399 | −0.038 | 0.0063 |
| VASP | r2scan+rvv10 | 500 | Cr2O4 | 9.354 | 54 | −67.06571 |  | 0.4992 |
| VASP | r2scan+rvv10 (spin) | 500 | Cr2O4 | 9.354 | 54 | −69.51106 |  | 0.0340 |
| VASP | r2scan+rvv10 (spin) | 500 | Cr2O4 | 9.354 | 54 | −69.06635 |  | 0.0327 |
| VASP | r2scan+rvv10 (spin) | 500 | Cr4O8 | 9.354 | 27 | −138.34040 |  | 0.5396 |
| VASP | r2scan+rvv10 (spin) | 500 | Cr2O4 | 9.354 | 54 | −69.50243 |  | 0.0241 |
| VASP | r2scan+rvv10 (spin) | 500 | Cr4O8 | 9.354 | 35 | −138.38246 |  | 0.1920 |
| VASP | r2scan+rvv10 (spin) | 500 | Cr2O4 | 9.354 | 56 | −69.50778 |  | 0.0486 |
| VASP | r2scan+rvv10 (spin) | 500 | Cr4O8 | 9.354 | 30 | −138.32632 |  | 0.5345 |
| VASP | r2scan+rvv10 (spin) | 500 | Cr2O4 | 10.674 | 48 | −68.79099 |  | 0.2786 |
| VASP | r2scan+rvv10 (spin) | 500 | Cr2O4 | 10.674 | 48 | −68.32617 |  | 0.6132 |
| VASP | r2scan+rvv10 (spin) | 500 | Cr4O8 | 10.674 | 26 | −136.86801 |  | 0.5655 |
| VASP | r2scan+rvv10 (spin) | 600 | Cr4O8 | 9.326 | 20 | −138.52358 | 0.125 | 0.0119 |
| VASP | r2scan+rvv10 (spin) | 600 | Cr2O4 | 9.354 | 144 | −69.55137 | −0.035 | 0.0465 |
| VASP | r2scan+rvv10 (spin) | 600 | Cr4O8 | 9.326 | 80 | −138.52582 | 0.091 | 0.0137 |
| VASP | r2scan+rvv10 (spin) | 500 | Li8Cr8O28 | 12.017 | 6 | −413.57593 |  | 0.5898 |
| VASP | r2scan+rvv10 | 600 | Li8Cr8O28 | 11.202 | 4 | −414.15786 | −0.054 | 0.0245 |
| VASP | r2scan+rvv10 | 600 | Li8Cr8O28 | 11.202 | 17 | −414.15627 | −0.075 | 0.0225 |
